# Searches of neighbouring compositions: Ba3Sr2PbSe6O18

DFT here is VASP in r²SCAN+rVV10. “The potential” is a learned interatomic potential.

SrPbSe2O6, as DFT relaxed it:
P21/c; a 12.521, b 5.491, c 8.952, α 90.0, β 93.4, γ 90.0
Sr 4e 0.649 0.260 0.249
Pb 4e 0.850 0.732 0.997
Se 4e 0.919 0.239 0.755
Se 4e 0.576 0.739 0.007
O 4e 0.834 0.481 0.766
O 4e 0.669 0.514 0.988
O 4e 0.830 0.005 0.771
O 4e 0.654 0.993 0.003
O 4e 0.938 0.274 0.069
O 4e 0.554 0.711 0.192
Sr has 8 O at 2.60–2.78 Å; Pb has 8 O at 2.49–2.89 Å; Se has 3 O at 1.70–1.71 Å.

The relaxation of SrPbSe2O6 on the coarser k-mesh, printed by the script:
step   energy/eV  volume/Å³  force/(eV/Å)  pressure/GPa  cycles
   1  -617.55993    611.837        0.6521         1.912      10
   2  -617.53852    624.147        0.6342          0.93      13
   3  -617.62147    615.997        0.0917        -0.174      12
   4  -617.59235    613.216        0.3681         -0.41      12
   5  -617.64014    615.362        0.0482         0.038      12
   6  -617.64193    614.431        0.0341         0.022      12

VASP's OSZICAR for SrPbSe2O6, on the final 4×3×2 k-mesh:
       N       E                     dE             d eps       ncg     rms          rms(c)
DAV:   1    -0.617640163136E+03   -0.61764E+03   -0.62362E+00  6728   0.168E+01    0.163E+01
DAV:   2    -0.617663062516E+03   -0.22899E-01   -0.68955E-01  7956   0.395E+00    0.102E+01
DAV:   3    -0.617661536645E+03    0.15259E-02   -0.19816E-01  8392   0.276E+00    0.286E+00
DAV:   4    -0.617650034833E+03    0.11502E-01   -0.59485E-02  7824   0.133E+00    0.489E-01
DAV:   5    -0.617650158769E+03   -0.12394E-03   -0.16241E-02  8536   0.455E-01    0.149E-01
DAV:   6    -0.617649850787E+03    0.30798E-03   -0.10190E-03  8414   0.225E-01    0.327E-01
DAV:   7    -0.617649742656E+03    0.10813E-03   -0.55195E-04  7616   0.136E-01    0.396E-02
DAV:   8    -0.617649734317E+03    0.83390E-05   -0.19572E-04  7174   0.709E-02    0.170E-02
DAV:   9    -0.617649726885E+03    0.74321E-05   -0.21623E-05  3968   0.309E-02
   1 F= -.61764973E+03 E0= -.61764973E+03  d E =-.162516E-15

BaSrSe2O6, as DFT relaxed it:
P21; a 6.648, b 5.549, c 9.104, α 90.0, β 106.8, γ 90.0
Ba 2a 0.708 0.252 0.421
Sr 2a 0.698 0.258 0.923
Se 2a 0.838 0.755 0.209
Se 2a 0.152 0.245 0.274
O 2a 0.332 0.489 0.852
O 2a 0.674 0.512 0.669
O 2a 0.096 0.227 0.081
O 2a 0.686 0.989 0.681
O 2a 0.328 0.017 0.848
O 2a 0.132 0.257 0.597
Ba has 9 O at 2.75–3.02 Å; Sr has 8 O at 2.58–2.94 Å; Se has 3 O at 1.69–1.71 Å.

The relaxation of BaSrSe2O6 on the coarser k-mesh, printed by the script:
step   energy/eV  volume/Å³  force/(eV/Å)  pressure/GPa  cycles
   1  -261.87589    320.485        0.6723         1.698      10
   2  -261.86475    326.932        0.6678         0.617      11
   3  -261.91141    322.182        0.0353         0.018      11
   4  -261.91012    322.055        0.0633        -0.031      11
   5  -261.91289    322.103        0.0106        -0.161      11
   6  -261.91242    321.011        0.0177         0.131      15
   7   -261.9129    321.444         0.006         0.067      14

VASP's OSZICAR for BaSrSe2O6, on the final 4×4×3 k-mesh:
       N       E                     dE             d eps       ncg     rms          rms(c)
DAV:   1    -0.261929270569E+03   -0.26193E+03   -0.31638E+00  5560   0.119E+01    0.140E+01
DAV:   2    -0.261919988562E+03    0.92820E-02   -0.27401E-01  6456   0.379E+00    0.820E+00
DAV:   3    -0.261921120503E+03   -0.11319E-02   -0.10802E-01  6416   0.184E+00    0.154E+00
DAV:   4    -0.261915951775E+03    0.51687E-02   -0.31612E-02  6072   0.135E+00    0.103E+00
DAV:   5    -0.261916285652E+03   -0.33388E-03   -0.31991E-03  6112   0.308E-01    0.256E-01
DAV:   6    -0.261916281471E+03    0.41807E-05   -0.30454E-04  6904   0.124E-01    0.108E-01
DAV:   7    -0.261916287770E+03   -0.62990E-05   -0.53997E-05  5760   0.584E-02    0.999E-02
DAV:   8    -0.261916285291E+03    0.24790E-05   -0.42044E-05  5448   0.384E-02
   1 F= -.26191629E+03 E0= -.26191629E+03  d E =-.422466E-32

Ba2SrSe3O9, as DFT relaxed it:
P-1; a 6.728, b 7.219, c 10.763, α 82.0, β 75.1, γ 79.7
Ba 2i 0.713 0.544 0.300
Ba 2i 0.704 0.891 0.639
Sr 2i 0.307 0.774 0.035
Se 2i 0.162 0.639 0.391
Se 2i 0.836 0.691 0.941
Se 2i 0.148 0.986 0.735
O 2i 0.332 0.437 0.949
O 2i 0.088 0.132 0.854
O 2i 0.328 0.448 0.434
O 2i 0.681 0.901 0.384
O 2i 0.670 0.891 0.910
O 2i 0.875 0.227 0.483
O 2i 0.326 0.757 0.271
O 2i 0.129 0.422 0.193
O 2i 0.311 0.801 0.789
Ba has 9 O at 2.73–3.04 Å; Sr has 7 O at 2.57–2.69 Å; Se has 3 O at 1.70–1.71 Å.

The relaxation of Ba2SrSe3O9 on the coarser k-mesh, printed by the script:
step   energy/eV  volume/Å³  force/(eV/Å)  pressure/GPa  cycles
   1  -400.64855    492.055        0.6832         1.657      10
   2  -400.62821    501.948         0.657          0.66      12
   3  -400.70026    494.553        0.0373        -0.043      12
   4  -400.70028    494.575        0.0729        -0.024      11
   5  -400.70409    494.728         0.011         -0.01      14

VASP's OSZICAR for Ba2SrSe3O9, on the final 4×4×3 k-mesh:
       N       E                     dE             d eps       ncg     rms          rms(c)
DAV:   1    -0.400723389548E+03   -0.40072E+03   -0.53954E+00 10232   0.150E+01    0.120E+01
DAV:   2    -0.400713577149E+03    0.98124E-02   -0.46006E-01 12392   0.475E+00    0.781E+00
DAV:   3    -0.400709863197E+03    0.37140E-02   -0.14700E-01 12088   0.269E+00    0.299E+00
DAV:   4    -0.400703776030E+03    0.60872E-02   -0.44370E-02 10808   0.178E+00    0.447E-01
DAV:   5    -0.400704945450E+03   -0.11694E-02   -0.24719E-02 12984   0.696E-01    0.384E-01
DAV:   6    -0.400704162006E+03    0.78344E-03   -0.33721E-03 12184   0.505E-01    0.186E-01
DAV:   7    -0.400704257658E+03   -0.95652E-04   -0.12204E-03 11888   0.187E-01    0.110E-01
DAV:   8    -0.400704109382E+03    0.14828E-03   -0.42258E-04 11576   0.187E-01    0.304E-02
DAV:   9    -0.400704115054E+03   -0.56718E-05   -0.12846E-04 10424   0.504E-02    0.105E-02
DAV:  10    -0.400704111903E+03    0.31510E-05   -0.18276E-05  6752   0.255E-02
   1 F= -.40070411E+03 E0= -.40070411E+03  d E =-.207476E-11

BaSr2PbSe4O12, as DFT relaxed it:
P-1; a 6.814, b 9.020, c 11.058, α 89.7, β 89.8, γ 67.9
Ba 2i 0.275 0.931 0.375
Sr 2i 0.763 0.429 0.369
Sr 2i 0.225 0.569 0.123
Pb 2i 0.723 0.083 0.124
Se 2i 0.128 0.206 0.123
Se 2i 0.353 0.298 0.369
Se 2i 0.636 0.704 0.120
Se 2i 0.865 0.789 0.374
O 2i 0.501 0.325 0.252
O 2i 0.985 0.196 0.506
O 2i 0.976 0.185 0.240
O 2i 0.479 0.340 0.489
O 2i 0.662 0.971 0.380
O 2i 0.855 0.533 0.113
O 2i 0.008 0.812 0.254
O 2i 0.503 0.665 0.239
O 2i 0.130 0.465 0.356
O 2i 0.338 0.029 0.128
O 2i 0.983 0.179 0.005
O 2i 0.509 0.326 0.998
Ba has 9 O at 2.76–2.94 Å; Sr has 7 or 9 O at 2.56–2.90 Å; Pb has 8 O at 2.54–3.05 Å; Se has 3 O at 1.69–1.71 Å.

The relaxation of BaSr2PbSe4O12 on the coarser k-mesh, printed by the script:
step   energy/eV  volume/Å³  force/(eV/Å)  pressure/GPa  cycles
   1   -570.5625    625.149        0.6436         1.804      11
   2  -570.54675    637.726          0.63         0.757      11
   3  -570.63465    629.448        0.0368          0.01      11

VASP's OSZICAR for BaSr2PbSe4O12, on the final 4×3×2 k-mesh:
       N       E                     dE             d eps       ncg     rms          rms(c)
DAV:   1    -0.570877636563E+03   -0.57088E+03   -0.67037E+00  8112   0.134E+01    0.199E+01
DAV:   2    -0.570751071496E+03    0.12657E+00   -0.12389E+00  8476   0.684E+00    0.117E+01
DAV:   3    -0.570734553104E+03    0.16518E-01   -0.48776E-01  9520   0.401E+00    0.191E+00
DAV:   4    -0.570713243837E+03    0.21309E-01   -0.16957E-01  9156   0.245E+00    0.165E+00
DAV:   5    -0.570712168805E+03    0.10750E-02   -0.20956E-02  8576   0.719E-01    0.491E-01
DAV:   6    -0.570712377116E+03   -0.20831E-03   -0.43394E-03  9552   0.313E-01    0.295E-01
DAV:   7    -0.570712258490E+03    0.11863E-03   -0.56995E-04  8544   0.143E-01    0.269E-01
DAV:   8    -0.570712241242E+03    0.17248E-04   -0.39094E-04  9556   0.112E-01    0.991E-02
DAV:   9    -0.570712236970E+03    0.42726E-05   -0.78478E-05  6992   0.499E-02
   1 F= -.57071224E+03 E0= -.57071224E+03  d E =-.131268-123

BaSeO3, as DFT relaxed it:
P21/m; a 4.688, b 5.627, c 6.776, α 90.0, β 106.8, γ 90.0
Ba 2e 0.342 0.750 0.708
Se 2e 0.932 0.250 0.840
O 4f 0.178 0.985 0.322
O 2e 0.692 0.750 0.121
Ba has 9 O at 2.76–3.06 Å; Se has 3 O at 1.70–1.71 Å.

The relaxation of BaSeO3 on the coarser k-mesh, printed by the script:
step   energy/eV  volume/Å³  force/(eV/Å)  pressure/GPa  cycles
   1  -138.81237    174.856        0.0666        -0.788       8
   2  -138.82493    171.378        0.0679         0.143       9
   3  -138.82684    171.151        0.0089         0.019      10

VASP's OSZICAR for BaSeO3, on the final 5×4×4 k-mesh:
       N       E                     dE             d eps       ncg     rms          rms(c)
DAV:   1    -0.138887655779E+03   -0.13889E+03   -0.27741E+00  4856   0.196E+01    0.197E+00
DAV:   2    -0.138828167714E+03    0.59488E-01   -0.24208E-01  5904   0.640E+00    0.734E-01
DAV:   3    -0.138828961170E+03   -0.79346E-03   -0.40003E-02  4944   0.132E+00    0.392E-01
DAV:   4    -0.138828215352E+03    0.74582E-03   -0.11086E-02  5976   0.992E-01    0.187E-01
DAV:   5    -0.138827770950E+03    0.44440E-03   -0.22244E-03  5088   0.526E-01    0.739E-02
DAV:   6    -0.138827818740E+03   -0.47789E-04   -0.64974E-04  5736   0.182E-01    0.454E-02
DAV:   7    -0.138827834367E+03   -0.15627E-04   -0.10883E-04  5248   0.121E-01    0.152E-02
DAV:   8    -0.138827828926E+03    0.54409E-05   -0.12386E-05  4136   0.556E-02    0.416E-03
DAV:   9    -0.138827827970E+03    0.95586E-06   -0.35058E-06  3056   0.196E-02
   1 F= -.13882783E+03 E0= -.13882783E+03  d E =-.379288E-20

The lowest states of the two searches for BaSrSe2O6, in the potential:
group  atoms  Å³/atom  meV/atom
P21       20    16.02       0.0
P21       20    16.02       0.0
P21/m     20    16.01       0.1
P21/m     20    16.01       0.1
P21/m     20    16.00       0.8
P21/m     20    16.00       0.8
P-1       20    16.07       0.9
P-1       20    16.12       1.9
P-1       20    16.12       1.9
P1        30    16.02       2.5
Pm        30    16.01       2.6
P-1       20    16.01       4.1

The lowest of them:
P21; a 6.663, b 5.544, c 9.073, α 90.0, β 107.0, γ 90.0
Ba 2a 0.707 0.752 0.421
Sr 2a 0.698 0.760 0.923
Se 2a 0.837 0.256 0.209
Se 2a 0.153 0.744 0.275
O 2a 0.332 0.988 0.852
O 2a 0.674 0.014 0.668
O 2a 0.095 0.721 0.082
O 2a 0.687 0.487 0.683
O 2a 0.327 0.519 0.847
O 2a 0.130 0.760 0.598
Ba has 9 O at 2.74–3.04 Å; Sr has 8 O at 2.58–2.91 Å; Se has 3 O at 1.68–1.70 Å.

The lowest of them:
P-1; a 6.695, b 7.185, c 7.237, α 101.5, β 101.3, γ 100.0
Ba 2i 0.210 0.799 0.543
Pb 2i 0.192 0.299 0.065
Se 2i 0.664 0.170 0.917
Se 2i 0.656 0.658 0.413
O 2i 0.838 0.107 0.083
O 2i 0.606 0.450 0.239
O 2i 0.828 0.351 0.862
O 2i 0.827 0.605 0.595
O 2i 0.626 0.987 0.718
O 2i 0.819 0.818 0.339
Ba has 9 O at 2.75–2.92 Å; Pb has 7 O at 2.45–2.86 Å; Se has 3 O at 1.68–1.71 Å.

The lowest states of the two searches for SrPbSe2O6, in the potential:
group  atoms  Å³/atom  meV/atom
P21/c     40    15.30       0.0
P21/c     40    15.29       0.0
P21/c     40    15.25       0.4
P-1       20    15.16       0.4
P-1       20    15.18       0.6
P1        60    15.22       0.6
P1        60    15.22       0.6
P1        30    15.16       0.6
P21/m     20    15.17       0.7
P-1       20    15.18       0.8
P-1       20    15.18       0.8
P1        30    15.16       0.9

The lowest of them:
P21/c; a 12.524, b 5.489, c 8.914, α 90.0, β 93.2, γ 90.0
Sr 4e 0.649 0.261 0.249
Pb 4e 0.850 0.726 0.994
Se 4e 0.919 0.235 0.759
Se 4e 0.577 0.738 0.008
O 4e 0.835 0.476 0.768
O 4e 0.670 0.517 0.987
O 4e 0.830 0.004 0.773
O 4e 0.652 0.993 0.005
O 4e 0.941 0.278 0.074
O 4e 0.554 0.706 0.192
Sr has 8 O at 2.60–2.75 Å; Pb has 7 O at 2.44–2.89 Å; Se has 3 O at 1.69–1.70 Å.

The lowest states of the two searches for Sr2PbSe3O9, in the potential:
group  atoms  Å³/atom  meV/atom
P-1       60    15.12       0.0
P-1       30    15.11       0.1
P-1       30    15.12       0.1
P-1       60    15.10       0.1
P-1       30    15.10       0.3
P1        60    15.12       0.4
P-1       60    15.12       0.4
P-1       30    15.09       0.4
P-1       30    15.11       0.6
P-1       30    15.11       0.6
P-1       30    15.10       0.8
P-1       30    15.10       1.1

The lowest of them:
P-1; a 8.484, b 8.909, c 12.694, α 98.6, β 99.1, γ 102.8
Sr 2i 0.781 0.828 0.519
Sr 2i 0.550 0.672 0.152
Sr 2i 0.113 0.830 0.180
Sr 2i 0.886 0.668 0.814
Pb 2i 0.461 0.822 0.852
Pb 2i 0.211 0.681 0.482
Se 2i 0.147 0.965 0.699
Se 2i 0.190 0.536 0.967
Se 2i 0.471 0.962 0.363
Se 2i 0.518 0.536 0.638
Se 2i 0.814 0.964 0.029
Se 2i 0.860 0.538 0.304
O 2i 0.510 0.843 0.621
O 2i 0.838 0.660 0.051
O 2i 0.778 0.904 0.892
O 2i 0.558 0.591 0.776
O 2i 0.711 0.588 0.614
O 2i 0.619 0.908 0.051
O 2i 0.823 0.839 0.282
O 2i 0.159 0.657 0.709
O 2i 0.113 0.915 0.561
O 2i 0.898 0.602 0.440
O 2i 0.052 0.597 0.279
O 2i 0.953 0.909 0.721
O 2i 0.150 0.840 0.961
O 2i 0.519 0.661 0.374
O 2i 0.437 0.904 0.227
O 2i 0.218 0.587 0.104
O 2i 0.387 0.592 0.948
O 2i 0.276 0.903 0.386
Sr has 9 O at 2.57–3.10 Å; Pb has 7 O at 2.49–2.86 Å; Se has 3 O at 1.68–1.71 Å.

The lowest of them:
P-1; a 6.742, b 7.253, c 14.500, α 101.1, β 100.8, γ 100.5
Ba 2i 0.796 0.713 0.730
Ba 2i 0.213 0.307 0.775
Ba 2i 0.209 0.796 0.524
Pb 2i 0.188 0.801 0.027
Se 2i 0.664 0.670 0.957
Se 2i 0.345 0.853 0.799
Se 2i 0.663 0.169 0.709
Se 2i 0.660 0.658 0.455
O 2i 0.183 0.689 0.835
O 2i 0.833 0.601 0.038
O 2i 0.832 0.852 0.932
O 2i 0.179 0.908 0.711
O 2i 0.382 0.534 0.639
O 2i 0.603 0.946 0.112
O 2i 0.828 0.109 0.797
O 2i 0.826 0.336 0.676
O 2i 0.624 0.496 0.855
O 2i 0.824 0.599 0.542
O 2i 0.821 0.829 0.423
O 2i 0.622 0.975 0.616
Ba has 9 O at 2.74–3.10 Å; Pb has 7 O at 2.51–2.85 Å; Se has 3 O at 1.69–1.71 Å.

The lowest states of the two searches for Ba2SrSe3O9, in the potential:
group  atoms  Å³/atom  meV/atom
P-1       30    16.40       0.0
P-1       30    16.40       0.0
P-1       30    16.37       0.8
P-1       30    16.37       0.8
P-1       30    16.39       0.9
P-1       30    16.39       0.9
P-1       30    16.37       1.5
P-1       30    16.37       1.5
P-1       30    16.39       2.2
P-1       30    16.37       2.9
P-1       30    16.37       2.9
P-1       30    16.38       3.0

The lowest of them:
P-1; a 6.732, b 7.204, c 10.724, α 82.1, β 75.1, γ 79.6
Ba 2i 0.713 0.544 0.300
Ba 2i 0.705 0.892 0.638
Sr 2i 0.308 0.774 0.034
Se 2i 0.163 0.640 0.391
Se 2i 0.835 0.692 0.941
Se 2i 0.149 0.987 0.734
O 2i 0.330 0.437 0.951
O 2i 0.087 0.133 0.853
O 2i 0.326 0.449 0.434
O 2i 0.681 0.901 0.383
O 2i 0.671 0.890 0.910
O 2i 0.876 0.227 0.484
O 2i 0.327 0.756 0.272
O 2i 0.126 0.419 0.194
O 2i 0.310 0.802 0.788
Ba has 9 O at 2.73–3.05 Å; Sr has 7 O at 2.56–2.68 Å; Se has 3 O at 1.69 Å.

The lowest states of the two searches for BaSr2Se3O9, in the potential:
group  atoms  Å³/atom  meV/atom
P-1       30    15.71       0.0
P-1       30    15.71       0.0
P-1       30    15.69       0.6
P-1       30    15.70       0.6
P-1       30    15.70       0.7
P-1       30    15.70       0.7
P-1       30    15.69       1.0
P-1       30    15.69       1.0
P-1       30    15.71       1.1
P-1       30    15.71       1.1
P-1       30    15.69       1.6
P-1       30    15.68       1.6

The lowest of them:
P-1; a 6.633, b 7.117, c 10.554, α 82.3, β 75.2, γ 79.3
Ba 2i 0.708 0.217 0.469
Sr 2i 0.698 0.559 0.804
Sr 2i 0.304 0.119 0.867
Se 2i 0.152 0.314 0.563
Se 2i 0.157 0.647 0.898
Se 2i 0.836 0.027 0.777
O 2i 0.318 0.127 0.616
O 2i 0.101 0.461 0.684
O 2i 0.329 0.774 0.790
O 2i 0.325 0.452 0.939
O 2i 0.667 0.226 0.743
O 2i 0.097 0.769 0.033
O 2i 0.868 0.904 0.645
O 2i 0.329 0.097 0.107
O 2i 0.679 0.574 0.559
Ba has 9 O at 2.76–2.92 Å; Sr has 7 or 9 O at 2.57–3.03 Å; Se has 3 O at 1.69 Å.

The lowest states of the two searches for Ba5SrSe6O18, in the potential:
group  atoms  Å³/atom  meV/atom
P-1       60    16.69       0.0
P-1       60    16.70       0.1
P-1       60    16.71       0.3
P-1       60    16.71       0.3
P-1       60    16.69       0.3
P-1       60    16.70       0.3
P-1       60    16.70       0.3
P-1       60    16.70       0.4
P-1       60    16.69       0.4
P-1       60    16.69       0.4
P-1       60    16.70       0.7
P-1       60    16.70       0.8

The lowest of them:
P-1; a 6.751, b 12.102, c 13.530, α 109.6, β 101.5, γ 96.2
Ba 2i 0.718 0.873 0.009
Ba 2i 0.614 0.123 0.321
Ba 2i 0.053 0.873 0.345
Ba 2i 0.448 0.623 0.159
Ba 2i 0.887 0.376 0.182
Sr 2i 0.204 0.372 0.507
Se 2i 0.261 0.872 0.101
Se 2i 0.074 0.125 0.233
Se 2i 0.598 0.873 0.438
Se 2i 0.902 0.623 0.065
Se 2i 0.427 0.377 0.276
Se 2i 0.764 0.376 0.597
O 2i 0.349 0.755 0.025
O 2i 0.991 0.242 0.312
O 2i 0.347 0.870 0.227
O 2i 0.987 0.130 0.108
O 2i 0.759 0.989 0.436
O 2i 0.575 0.010 0.896
O 2i 0.688 0.754 0.368
O 2i 0.816 0.741 0.141
O 2i 0.183 0.378 0.062
O 2i 0.316 0.119 0.433
O 2i 0.092 0.992 0.772
O 2i 0.516 0.262 0.198
O 2i 0.148 0.620 0.275
O 2i 0.858 0.260 0.524
O 2i 0.509 0.633 0.601
O 2i 0.264 0.493 0.937
O 2i 0.075 0.507 0.404
O 2i 0.603 0.496 0.289
Ba has 9 O at 2.73–3.13 Å; Sr has 8 O at 2.59–3.11 Å; Se has 3 O at 1.69–1.70 Å.

The lowest states of the two searches for Ba4SrPbSe6O18, in the potential:
group  atoms  Å³/atom  meV/atom
P1        60    16.46       0.0
P-1       60    16.46       0.1
P1        60    16.43       0.2
P1        30    16.44       0.2
P1        30    16.44       0.2
P-1       60    16.47       0.2
P1        60    16.45       0.4
P1        60    16.45       0.5
P1        60    16.43       0.6
P1        60    16.42       0.6
P1        60    16.45       0.7
P1        60    16.44       0.7

The lowest of them:
P1; a 7.225, b 10.725, c 13.675, α 73.1, β 77.8, γ 82.0
Ba 0.780 0.024 0.646
Ba 0.210 0.957 0.853
Ba 0.228 0.977 0.353
Ba 0.464 0.711 0.148
Ba 0.433 0.689 0.645
Ba 0.863 0.618 0.856
Ba 0.887 0.640 0.356
Ba 0.125 0.376 0.146
Sr 0.564 0.306 0.346
Sr 0.100 0.358 0.655
Pb 0.548 0.294 0.846
Pb 0.786 0.039 0.152
Se 0.316 0.063 0.574
Se 0.699 0.945 0.920
Se 0.636 0.386 0.082
Se 0.025 0.276 0.420
Se 0.968 0.720 0.581
Se 0.356 0.603 0.920
Se 0.317 0.057 0.078
Se 0.695 0.946 0.416
Se 0.636 0.388 0.583
Se 0.016 0.276 0.920
Se 0.973 0.728 0.081
Se 0.350 0.602 0.426
O 0.773 0.288 0.165
O 0.470 0.449 0.166
O 0.462 0.184 0.544
O 0.514 0.279 0.056
O 0.560 0.043 0.838
O 0.434 0.415 0.666
O 0.821 0.052 0.946
O 0.760 0.277 0.667
O 0.915 0.139 0.439
O 0.867 0.881 0.837
O 0.584 0.068 0.334
O 0.888 0.907 0.332
O 0.463 0.970 0.163
O 0.138 0.115 0.159
O 0.102 0.845 0.561
O 0.223 0.933 0.057
O 0.216 0.700 0.839
O 0.127 0.113 0.654
O 0.479 0.713 0.940
O 0.424 0.943 0.660
O 0.562 0.820 0.437
O 0.522 0.536 0.837
O 0.242 0.722 0.342
O 0.540 0.552 0.346
O 0.113 0.631 0.162
O 0.805 0.793 0.164
O 0.747 0.524 0.562
O 0.851 0.616 0.062
O 0.871 0.362 0.835
O 0.773 0.760 0.662
O 0.110 0.399 0.941
O 0.080 0.596 0.662
O 0.205 0.480 0.456
O 0.194 0.221 0.836
O 0.899 0.387 0.338
O 0.230 0.247 0.340
Ba has 9 O at 2.74–3.13 Å; Sr has 7 O at 2.57–2.67 Å; Pb has 7 O at 2.51–2.82 Å; Se has 3 O at 1.69–1.71 Å.

The lowest states of the two searches for BaSr4PbSe6O18, in the potential:
group  atoms  Å³/atom  meV/atom
P1        60    15.40       0.0
P-1       60    15.41       0.1
P-1       60    15.41       0.4
P1        60    15.41       0.5
P1        60    15.41       0.7
P1        60    15.42       0.8
P1        60    15.41       0.8
P1        60    15.40       0.8
P1        60    15.40       0.9
P1        60    15.39       0.9
P1        60    15.42       1.0
P1        60    15.39       1.0

The lowest of them:
P1; a 8.708, b 10.491, c 10.523, α 104.3, β 94.4, γ 94.5
Ba 0.910 0.365 0.297
Ba 0.421 0.302 0.371
Sr 0.573 0.701 0.629
Sr 0.092 0.635 0.704
Sr 0.592 0.637 0.204
Sr 0.072 0.695 0.117
Sr 0.922 0.302 0.871
Sr 0.408 0.365 0.794
Sr 0.261 0.970 0.545
Sr 0.737 0.028 0.463
Pb 0.235 0.033 0.950
Pb 0.755 0.964 0.048
Se 0.261 0.612 0.403
Se 0.421 0.934 0.230
Se 0.243 0.392 0.092
Se 0.406 0.724 0.925
Se 0.590 0.274 0.065
Se 0.754 0.608 0.898
Se 0.574 0.061 0.771
Se 0.744 0.393 0.604
Se 0.924 0.938 0.733
Se 0.087 0.272 0.573
Se 0.909 0.732 0.433
Se 0.069 0.056 0.265
O 0.043 0.937 0.121
O 0.614 0.396 0.207
O 0.222 0.764 0.939
O 0.214 0.274 0.947
O 0.606 0.894 0.220
O 0.333 0.797 0.259
O 0.441 0.041 0.381
O 0.341 0.516 0.047
O 0.840 0.803 0.768
O 0.444 0.574 0.388
O 0.836 0.519 0.556
O 0.064 0.443 0.103
O 0.381 0.605 0.781
O 0.949 0.054 0.878
O 0.565 0.442 0.619
O 0.555 0.948 0.624
O 0.936 0.564 0.884
O 0.665 0.478 0.940
O 0.779 0.723 0.046
O 0.658 0.196 0.732
O 0.180 0.481 0.451
O 0.773 0.234 0.049
O 0.146 0.189 0.221
O 0.389 0.101 0.780
O 0.717 0.272 0.462
O 0.284 0.729 0.548
O 0.883 0.091 0.280
O 0.890 0.625 0.282
O 0.267 0.223 0.563
O 0.989 0.148 0.618
O 0.113 0.391 0.716
O 0.997 0.871 0.406
O 0.507 0.147 0.117
O 0.109 0.899 0.722
O 0.494 0.851 0.877
O 0.725 0.771 0.446
Ba has 9 O at 2.75–2.96 Å; Sr has 7 to 9 O at 2.55–3.11 Å; Pb has 7 or 8 O at 2.52–3.01 Å; Se has 3 O at 1.68–1.70 Å.

The lowest states of the two searches for BaSr2PbSe4O12, in the potential:
group  atoms  Å³/atom  meV/atom
P-1       40    15.63       0.0
P21       40    15.65       0.2
P-1       40    15.61       0.6
P-1       40    15.63       0.6
P1        40    15.64       0.6
P1        40    15.61       0.8
P1        40    15.61       0.9
P1        40    15.61       0.9
P1        40    15.61       1.1
P1        40    15.62       1.1
P1        40    15.62       1.1
P1        40    15.61       1.4

The lowest of them:
P-1; a 6.813, b 8.991, c 11.018, α 90.1, β 90.1, γ 112.1
Ba 2i 0.794 0.069 0.375
Sr 2i 0.808 0.571 0.370
Sr 2i 0.206 0.431 0.123
Pb 2i 0.192 0.916 0.123
Se 2i 0.669 0.794 0.123
Se 2i 0.349 0.703 0.369
Se 2i 0.661 0.296 0.120
Se 2i 0.344 0.212 0.374
O 2i 0.175 0.675 0.252
O 2i 0.820 0.804 0.506
O 2i 0.840 0.815 0.240
O 2i 0.181 0.660 0.488
O 2i 0.372 0.033 0.381
O 2i 0.609 0.464 0.111
O 2i 0.180 0.187 0.255
O 2i 0.831 0.336 0.239
O 2i 0.408 0.538 0.356
O 2i 0.633 0.970 0.129
O 2i 0.840 0.821 0.006
O 2i 0.165 0.675 0.997
Ba has 9 O at 2.76–2.93 Å; Sr has 7 or 9 O at 2.55–2.89 Å; Pb has 7 O at 2.51–2.86 Å; Se has 3 O at 1.68–1.70 Å.

The lowest states of the two searches for BaSrPbSe3O9, in the potential:
group  atoms  Å³/atom  meV/atom
P-1       30    15.84       0.0
P-1       30    15.83       0.3
P1        30    15.83       0.6
P-1       30    15.84       0.7
P-1       30    15.83       0.8
P-1       30    15.83       0.8
P-1       30    15.84       1.0
P-1       30    15.84       1.0
P-1       30    15.84       1.1
P-1       30    15.85       1.1
P-1       30    15.84       1.1
P-1       30    15.81       1.2

The lowest of them:
P-1; a 6.629, b 7.163, c 10.562, α 82.1, β 75.8, γ 79.1
Ba 2i 0.707 0.218 0.968
Sr 2i 0.704 0.554 0.305
Pb 2i 0.310 0.128 0.367
Se 2i 0.153 0.314 0.060
Se 2i 0.165 0.637 0.398
Se 2i 0.839 0.026 0.280
O 2i 0.320 0.125 0.109
O 2i 0.681 0.572 0.061
O 2i 0.104 0.457 0.182
O 2i 0.334 0.762 0.288
O 2i 0.336 0.438 0.435
O 2i 0.671 0.902 0.394
O 2i 0.116 0.745 0.537
O 2i 0.874 0.903 0.149
O 2i 0.668 0.223 0.243
Ba has 9 O at 2.75–2.98 Å; Sr has 9 O at 2.60–3.04 Å; Pb has 7 O at 2.47–2.83 Å; Se has 3 O at 1.68–1.71 Å.
